# Optical properties: Li20Zr2Ti, polymorph S5

Li20Zr2Ti is treated as an alloy, with no charges.

Optical properties of Li20Zr2Ti in polymorph S5
Structure: S5 (P1), 46 atoms
Method: independent electrons in r²SCAN+rVV10, with an assumed damping of 0.1 eV
Left out: excitons, local fields (not in the ±; a field response has them), transitions that need a phonon, spin–orbit coupling in the spectrum, bands over 23 eV up, off-diagonal parts between bands
Not reliable: VASP's plasma energy along an axis with only two k-points, where symmetry can cancel the velocity, and so the anisotropy and the infrared along it
Not in the ±: the smearing and the few k-points, which can lower or raise VASP's plasma energy, in other structures often by over 10%
Not converged with the k-mesh: the plasma energy, and so the infrared


VASP, squared plasma energy along x, y, z (eV²; no gap; filling smeared by 0.2 eV; no spin)
7×5×2: 14.672, 15.135, 2.925
8×5×2: 19.603, 24.034, 3.356
9×5×2: 23.282, 24.529, 3.625
mean: 19.186, 21.233, 3.302
no free electrons' plasma edge (ε₁ is already positive at 0.1 eV) along: z

Highest prominent peak of the loss function below 23 eV
9.3 eV: 2.07

Colour of reflected daylight (CIELAB)
L* 89, a* 0, b* 5

Values (of the mean spectrum of three close k-meshes; ± is their scatter, and at least the last digit; the count along a₂ and a₃ wasn't varied)
Plasma energy of the free electrons, as a root mean square (eV): 3.82 ± 0.44
Least principal plasma energy (eV): 1.82 ± 0.10
Greatest principal plasma energy (eV): 4.61 ± 0.60
Plasma edge along x, where ε₁ first rises through zero (eV): 8.10 ± 0.74
Plasma edge along y, where ε₁ first rises through zero (eV): 8.19 ± 2.04
Reflectance at 193 nm (%): 39.4 ± 4.8
Reflectance at 450 nm (%): 68.0 ± 4.4
Reflectance at 589 nm (%): 75.4 ± 3.4
Reflectance at 1550 nm (%): 91.5 ± 2.0

Wall time and hardware
Rough PBE steps, only to start the orbitals (for the spectrum), in VASP at 600 eV, 46 atoms of S5 (P1), 39 k-points, 150 bands: 327 s on 60 CPU cores (AMD EPYC)
r²SCAN+rVV10, self-consistent (for the spectrum), in VASP at 600 eV, 46 atoms of S5 (P1), 39 k-points, 150 bands: 680 s on 60 CPU cores (AMD EPYC)
r²SCAN+rVV10, dielectric function at the held density (for the spectrum), in VASP at 600 eV, 46 atoms of S5 (P1), 36 k-points, 420 bands: 772 s on 60 CPU cores (AMD EPYC)
r²SCAN+rVV10, dielectric function at the held density (for the spectrum), in VASP at 600 eV, 46 atoms of S5 (P1), 42 k-points, 420 bands: 899 s on 60 CPU cores (AMD EPYC)
r²SCAN+rVV10, dielectric function at the held density (for the spectrum), in VASP at 600 eV, 46 atoms of S5 (P1), 46 k-points, 420 bands: 959 s on 60 CPU cores (AMD EPYC)
